# A search for the first reaction for S1: Tb2H5Cl

Its self-consistent runs, the preliminary ones and those for corrections included. Energies and band edges depend on the cutoff and k-points, and different programs and functionals share no zero
| Program | Functional | Cutoff (eV) | Cell | Å³/atom | k-points | Energy (eV) | Pressure (GPa) | Largest force (eV/Å) |
| --- | --- | --- | --- | --- | --- | --- | --- | --- |
| VASP | r2scan+rvv10 (spin, 4f in the core) | 500 | Tb6H18 | 9.695 | 7 | −265.04803 |  | 0.0248 |
| VASP | r2scan+rvv10 (4f in the core) | 600 | Tb6H18 | 9.596 | 12 | −265.12017 | −0.007 | 0.0035 |
| VASP | r2scan+rvv10 (4f in the core) | 600 | Tb6H18 | 9.596 | 31 | −265.12179 | −0.072 | 0.0172 |
| VASP | r2scan+rvv10 (spin, 4f in the core) | 500 | Tb2H4Cl2 | 15.242 | 8 | −98.62972 |  | 0.0739 |
| VASP | r2scan+rvv10 (4f in the core) | 600 | Tb2H4Cl2 | 14.516 | 8 | −98.67443 | 0.028 | 0.0052 |
| VASP | r2scan+rvv10 (4f in the core) | 600 | Tb2H4Cl2 | 14.516 | 21 | −98.67525 | −0.011 | 0.0063 |
| VASP | r2scan+rvv10 (spin) | 500 | H2 | 11.780 | 30 | −6.81535 |  | 0.0908 |
| VASP | r2scan+rvv10 | 600 | H2 | 12.342 | 18 | −6.82594 | −0.005 | 0.0026 |
| VASP | r2scan+rvv10 | 600 | H2 | 92.853 | 18 | −6.81724 | 0.263 | 0.1970 |
| VASP | r2scan+rvv10 | 600 | H2 | 9.983 | 6 | −6.82698 | 0.057 | 0.0300 |
| VASP | r2scan+rvv10 | 600 | H2 | 14.253 | 22 | −6.82505 | −0.001 | 0.0010 |
| VASP | r2scan+rvv10 | 600 | H2 | 11.617 | 18 | −6.82567 | −0.030 | 0.0141 |
| VASP | r2scan+rvv10 (spin) | 500 | Li6H5 | 8.854 | 22 | −45.58256 |  | 0.1674 |
| VASP | r2scan+rvv10 (spin) | 600 | Li6H5 | 9.078 | 30 | −45.66012 | −0.008 | 0.0316 |
| VASP | r2scan+rvv10 | 500 | Li6H5 | 9.078 | 88 | −45.51283 |  | 0.0924 |
| VASP | r2scan+rvv10 (spin) | 500 | Li6H5 | 9.078 | 88 | −45.61119 |  | 0.0240 |
| VASP | r2scan+rvv10 (spin) | 600 | Li6H5 | 9.078 | 150 | −45.65897 | −0.240 | 0.0308 |
| VASP | r2scan+rvv10 (spin) | 500 | Li1H1 | 8.104 | 20 | −8.42751 |  | 0.0000 |
| VASP | r2scan+rvv10 | 600 | Li1H1 | 8.014 | 16 | −8.43561 | 0.008 | 0.0000 |
| VASP | r2scan+rvv10 | 600 | Li1H1 | 8.014 | 56 | −8.43626 | −0.307 | 0.0000 |
| VASP | r2scan+rvv10 (spin) | 500 | Li1Cl1 | 16.998 | 10 | −14.03082 |  | 0.0000 |
| VASP | r2scan+rvv10 | 600 | Li1Cl1 | 16.451 | 10 | −14.03993 | −0.006 | 0.0000 |
| VASP | r2scan+rvv10 | 600 | Li1Cl1 | 16.451 | 35 | −14.04104 | 0.012 | 0.0000 |
